# Phonons of F3-1 in DFT: Ba12Zr2Ti2Si3Ge3Pb2O36

Calculated with VASP (r²SCAN+rVV10) and phonopy.

## The displacements

| Run | Atom | Displacement (Å) | Energy above the undisplaced cell (meV) | Restoring force over displacement (eV/Å²) | Electronic steps |
| --- | --- | --- | --- | --- | --- |
| 1 | O 1 | 0.0200 0.0000 0.0000 | 1.07 | 5.949 | 11 |
| 2 | O 1 | 0.0041 0.0196 −0.0000 | 4.08 | 15.990 | 12 |
| 3 | O 1 | 0.0097 0.0058 0.0165 | 3.78 | 18.439 | 11 |
| 4 | O 2 | 0.0200 0.0000 0.0000 | 1.35 | 8.485 | 11 |
| 5 | O 2 | 0.0041 0.0196 −0.0000 | 4.35 | 24.807 | 10 |
| 6 | O 2 | 0.0097 0.0058 0.0165 | 3.49 | 20.652 | 10 |
| 7 | O 3 | 0.0200 0.0000 0.0000 | 4.11 | 17.860 | 11 |
| 8 | O 3 | 0.0041 0.0196 −0.0000 | 0.89 | 6.113 | 10 |
| 9 | O 3 | 0.0097 0.0058 0.0165 | 2.01 | 9.302 | 10 |
| 10 | O 4 | 0.0200 0.0000 0.0000 | 2.32 | 14.947 | 10 |
| 11 | O 4 | 0.0041 0.0196 −0.0000 | 1.66 | 7.143 | 11 |
| 12 | O 4 | 0.0097 0.0058 0.0165 | 1.14 | 6.808 | 11 |
| 13 | O 5 | 0.0200 0.0000 0.0000 | 2.31 | 8.087 | 11 |
| 14 | O 5 | 0.0041 0.0196 −0.0000 | 1.56 | 7.541 | 11 |
| 15 | O 5 | 0.0097 0.0058 0.0165 | 1.88 | 9.571 | 11 |
| 16 | O 6 | 0.0200 0.0000 0.0000 | 1.57 | 9.862 | 12 |
| 17 | O 6 | 0.0041 0.0196 −0.0000 | 1.99 | 9.869 | 11 |
| 18 | O 6 | 0.0097 0.0058 0.0165 | 2.46 | 10.766 | 11 |
| 19 | O 7 | 0.0200 0.0000 0.0000 | 2.10 | 10.091 | 10 |
| 20 | O 7 | 0.0041 0.0196 −0.0000 | 3.95 | 19.948 | 10 |
| 21 | O 7 | 0.0097 0.0058 0.0165 | 4.16 | 19.011 | 11 |
| 22 | O 8 | 0.0200 0.0000 0.0000 | 1.07 | 7.019 | 10 |
| 23 | O 8 | 0.0041 0.0196 −0.0000 | 3.61 | 15.683 | 10 |
| 24 | O 8 | 0.0097 0.0058 0.0165 | 2.84 | 15.542 | 12 |
| 25 | O 9 | 0.0200 0.0000 0.0000 | 3.17 | 13.624 | 10 |
| 26 | O 9 | 0.0041 0.0196 −0.0000 | 3.17 | 14.632 | 10 |
| 27 | O 9 | 0.0097 0.0058 0.0165 | 2.93 | 14.287 | 11 |
| 28 | O 10 | 0.0200 0.0000 0.0000 | 0.80 | 5.528 | 11 |
| 29 | O 10 | 0.0041 0.0196 −0.0000 | 4.41 | 24.012 | 10 |
| 30 | O 10 | 0.0097 0.0058 0.0165 | 3.71 | 20.332 | 11 |
| 31 | O 11 | 0.0200 0.0000 0.0000 | 1.01 | 4.769 | 12 |
| 32 | O 11 | 0.0041 0.0196 −0.0000 | 0.76 | 5.957 | 10 |
| 33 | O 11 | 0.0097 0.0058 0.0165 | 1.09 | 5.780 | 10 |
| 34 | O 12 | 0.0200 0.0000 0.0000 | 0.82 | 5.547 | 10 |
| 35 | O 12 | 0.0041 0.0196 −0.0000 | 0.81 | 6.087 | 11 |
| 36 | O 12 | 0.0097 0.0058 0.0165 | 3.38 | 18.836 | 10 |
| 37 | O 13 | 0.0200 0.0000 0.0000 | 2.43 | 9.840 | 10 |
| 38 | O 13 | 0.0041 0.0196 −0.0000 | 3.16 | 17.052 | 10 |
| 39 | O 13 | 0.0097 0.0058 0.0165 | 4.04 | 19.226 | 10 |
| 40 | O 14 | 0.0200 0.0000 0.0000 | 3.49 | 18.609 | 10 |
| 41 | O 14 | 0.0041 0.0196 −0.0000 | 2.72 | 13.092 | 11 |
| 42 | O 14 | 0.0097 0.0058 0.0165 | 1.94 | 10.596 | 10 |
| 43 | O 15 | 0.0200 0.0000 0.0000 | 3.96 | 15.684 | 10 |
| 44 | O 15 | 0.0041 0.0196 −0.0000 | 1.41 | 5.957 | 11 |
| 45 | O 15 | 0.0097 0.0058 0.0165 | 1.04 | 6.054 | 10 |
| 46 | O 16 | 0.0200 0.0000 0.0000 | 3.48 | 16.258 | 11 |
| 47 | O 16 | 0.0041 0.0196 −0.0000 | 2.48 | 11.099 | 11 |
| 48 | O 16 | 0.0097 0.0058 0.0165 | 1.02 | 5.283 | 11 |
| 49 | O 17 | 0.0200 0.0000 0.0000 | 4.43 | 19.447 | 11 |
| 50 | O 17 | 0.0041 0.0196 −0.0000 | 1.11 | 6.547 | 10 |
| 51 | O 17 | 0.0097 0.0058 0.0165 | 3.03 | 14.758 | 11 |
| 52 | O 18 | 0.0200 0.0000 0.0000 | 1.29 | 8.665 | 10 |
| 53 | O 18 | 0.0041 0.0196 −0.0000 | 1.86 | 9.695 | 10 |
| 54 | O 18 | 0.0097 0.0058 0.0165 | 1.82 | 7.530 | 10 |
| 55 | O 19 | 0.0200 0.0000 0.0000 | 0.79 | 7.304 | 11 |
| 56 | O 19 | 0.0041 0.0196 −0.0000 | 3.01 | 16.223 | 11 |
| 57 | O 19 | 0.0097 0.0058 0.0165 | 3.06 | 17.551 | 12 |
| 58 | O 20 | 0.0200 0.0000 0.0000 | 3.04 | 13.907 | 10 |
| 59 | O 20 | 0.0041 0.0196 −0.0000 | 0.91 | 5.677 | 10 |
| 60 | O 20 | 0.0097 0.0058 0.0165 | 1.59 | 10.088 | 11 |
| 61 | O 21 | 0.0200 0.0000 0.0000 | 4.66 | 20.435 | 10 |
| 62 | O 21 | 0.0041 0.0196 −0.0000 | 2.80 | 12.701 | 12 |
| 63 | O 21 | 0.0097 0.0058 0.0165 | 2.08 | 8.809 | 10 |
| 64 | O 22 | 0.0200 0.0000 0.0000 | 3.64 | 17.836 | 11 |
| 65 | O 22 | 0.0041 0.0196 −0.0000 | 2.47 | 11.159 | 10 |
| 66 | O 22 | 0.0097 0.0058 0.0165 | 1.81 | 9.400 | 11 |
| 67 | O 23 | 0.0200 0.0000 0.0000 | 1.43 | 7.594 | 11 |
| 68 | O 23 | 0.0041 0.0196 −0.0000 | 1.90 | 9.421 | 10 |
| 69 | O 23 | 0.0097 0.0058 0.0165 | 1.94 | 9.656 | 11 |
| 70 | O 24 | 0.0200 0.0000 0.0000 | 0.90 | 4.573 | 11 |
| 71 | O 24 | 0.0041 0.0196 −0.0000 | 1.55 | 7.167 | 11 |
| 72 | O 24 | 0.0097 0.0058 0.0165 | 1.11 | 6.918 | 11 |
| 73 | O 25 | 0.0200 0.0000 0.0000 | 4.93 | 26.660 | 10 |
| 74 | O 25 | 0.0041 0.0196 −0.0000 | 3.11 | 14.899 | 10 |
| 75 | O 25 | 0.0097 0.0058 0.0165 | 4.23 | 20.800 | 11 |
| 76 | O 26 | 0.0200 0.0000 0.0000 | 1.96 | 14.091 | 10 |
| 77 | O 26 | 0.0041 0.0196 −0.0000 | 2.66 | 13.943 | 11 |
| 78 | O 26 | 0.0097 0.0058 0.0165 | 2.24 | 14.024 | 10 |
| 79 | O 27 | 0.0200 0.0000 0.0000 | 3.93 | 17.487 | 10 |
| 80 | O 27 | 0.0041 0.0196 −0.0000 | 3.74 | 16.813 | 11 |
| 81 | O 27 | 0.0097 0.0058 0.0165 | 1.90 | 8.100 | 10 |
| 82 | O 28 | 0.0200 0.0000 0.0000 | 2.63 | 13.309 | 10 |
| 83 | O 28 | 0.0041 0.0196 −0.0000 | 2.03 | 9.876 | 10 |
| 84 | O 28 | 0.0097 0.0058 0.0165 | 1.57 | 7.415 | 11 |
| 85 | O 29 | 0.0200 0.0000 0.0000 | 1.91 | 8.365 | 12 |
| 86 | O 29 | 0.0041 0.0196 −0.0000 | 1.09 | 6.585 | 10 |
| 87 | O 29 | 0.0097 0.0058 0.0165 | 2.24 | 10.818 | 11 |
| 88 | O 30 | 0.0200 0.0000 0.0000 | 1.08 | 6.135 | 12 |
| 89 | O 30 | 0.0041 0.0196 −0.0000 | 3.30 | 17.246 | 11 |
| 90 | O 30 | 0.0097 0.0058 0.0165 | 1.31 | 6.279 | 11 |
| 91 | O 31 | 0.0200 0.0000 0.0000 | 1.39 | 5.116 | 11 |
| 92 | O 31 | 0.0041 0.0196 −0.0000 | 4.56 | 23.624 | 11 |
| 93 | O 31 | 0.0097 0.0058 0.0165 | 3.71 | 19.734 | 11 |
| 94 | O 32 | 0.0200 0.0000 0.0000 | 1.81 | 7.108 | 10 |
| 95 | O 32 | 0.0041 0.0196 −0.0000 | 4.13 | 20.222 | 11 |
| 96 | O 32 | 0.0097 0.0058 0.0165 | 4.83 | 21.190 | 11 |
| 97 | O 33 | 0.0200 0.0000 0.0000 | 3.85 | 15.863 | 11 |
| 98 | O 33 | 0.0041 0.0196 −0.0000 | 4.26 | 19.696 | 11 |
| 99 | O 33 | 0.0097 0.0058 0.0165 | 4.81 | 20.389 | 11 |
| 100 | O 34 | 0.0200 0.0000 0.0000 | 7.48 | 37.681 | 11 |
| 101 | O 34 | 0.0041 0.0196 −0.0000 | 1.95 | 8.795 | 11 |
| 102 | O 34 | 0.0097 0.0058 0.0165 | 2.89 | 13.873 | 11 |
| 103 | O 35 | 0.0200 0.0000 0.0000 | 5.83 | 28.739 | 10 |
| 104 | O 35 | 0.0041 0.0196 −0.0000 | 3.19 | 13.511 | 11 |
| 105 | O 35 | 0.0097 0.0058 0.0165 | 1.65 | 7.881 | 11 |
| 106 | O 36 | 0.0200 0.0000 0.0000 | 1.33 | 8.409 | 10 |
| 107 | O 36 | 0.0041 0.0196 −0.0000 | 1.25 | 8.099 | 11 |
| 108 | O 36 | 0.0097 0.0058 0.0165 | 2.46 | 12.988 | 10 |
| 109 | Si 37 | 0.0200 0.0000 0.0000 | 9.85 | 47.990 | 10 |
| 110 | Si 37 | 0.0041 0.0196 −0.0000 | 9.58 | 46.526 | 11 |
| 111 | Si 37 | 0.0097 0.0058 0.0165 | 9.76 | 47.775 | 11 |
| 112 | Si 38 | 0.0200 0.0000 0.0000 | 9.85 | 48.159 | 10 |
| 113 | Si 38 | 0.0041 0.0196 −0.0000 | 8.03 | 37.208 | 10 |
| 114 | Si 38 | 0.0097 0.0058 0.0165 | 8.05 | 36.762 | 10 |
| 115 | Si 39 | 0.0200 0.0000 0.0000 | 9.66 | 49.311 | 10 |
| 116 | Si 39 | 0.0041 0.0196 −0.0000 | 7.97 | 39.679 | 12 |
| 117 | Si 39 | 0.0097 0.0058 0.0165 | 8.07 | 41.457 | 10 |
| 118 | Ti 40 | 0.0200 0.0000 0.0000 | 3.91 | 22.906 | 11 |
| 119 | Ti 40 | 0.0041 0.0196 −0.0000 | 5.60 | 30.063 | 10 |
| 120 | Ti 40 | 0.0097 0.0058 0.0165 | 6.42 | 31.267 | 10 |
| 121 | Ti 41 | 0.0200 0.0000 0.0000 | 5.00 | 23.848 | 11 |
| 122 | Ti 41 | 0.0041 0.0196 −0.0000 | 4.98 | 25.185 | 11 |
| 123 | Ti 41 | 0.0097 0.0058 0.0165 | 5.34 | 26.985 | 11 |
| 124 | Ge 42 | 0.0200 0.0000 0.0000 | 7.49 | 40.229 | 11 |
| 125 | Ge 42 | 0.0041 0.0196 −0.0000 | 6.06 | 31.056 | 11 |
| 126 | Ge 42 | 0.0097 0.0058 0.0165 | 5.60 | 29.981 | 10 |
| 127 | Ge 43 | 0.0200 0.0000 0.0000 | 4.99 | 26.230 | 11 |
| 128 | Ge 43 | 0.0041 0.0196 −0.0000 | 9.28 | 47.211 | 10 |
| 129 | Ge 43 | 0.0097 0.0058 0.0165 | 8.84 | 45.068 | 10 |
| 130 | Ge 44 | 0.0200 0.0000 0.0000 | 6.63 | 33.887 | 10 |
| 131 | Ge 44 | 0.0041 0.0196 −0.0000 | 5.80 | 27.759 | 10 |
| 132 | Ge 44 | 0.0097 0.0058 0.0165 | 5.72 | 28.928 | 11 |
| 133 | Zr 45 | 0.0200 0.0000 0.0000 | 3.82 | 23.680 | 10 |
| 134 | Zr 45 | 0.0041 0.0196 −0.0000 | 3.77 | 19.048 | 10 |
| 135 | Zr 45 | 0.0097 0.0058 0.0165 | 3.48 | 18.762 | 10 |
| 136 | Zr 46 | 0.0200 0.0000 0.0000 | 4.49 | 21.652 | 11 |
| 137 | Zr 46 | 0.0041 0.0196 −0.0000 | 4.65 | 24.034 | 11 |
| 138 | Zr 46 | 0.0097 0.0058 0.0165 | 4.59 | 22.691 | 10 |
| 139 | Ba 47 | 0.0200 0.0000 0.0000 | 0.34 | 4.329 | 10 |
| 140 | Ba 47 | 0.0041 0.0196 −0.0000 | 0.67 | 4.372 | 11 |
| 141 | Ba 47 | 0.0097 0.0058 0.0165 | 0.77 | 4.856 | 11 |
| 142 | Ba 48 | 0.0200 0.0000 0.0000 | 1.78 | 7.782 | 11 |
| 143 | Ba 48 | 0.0041 0.0196 −0.0000 | 1.39 | 6.911 | 10 |
| 144 | Ba 48 | 0.0097 0.0058 0.0165 | 1.23 | 6.214 | 11 |
| 145 | Ba 49 | 0.0200 0.0000 0.0000 | 1.35 | 7.416 | 11 |
| 146 | Ba 49 | 0.0041 0.0196 −0.0000 | 1.44 | 6.564 | 11 |
| 147 | Ba 49 | 0.0097 0.0058 0.0165 | 1.16 | 6.194 | 10 |
| 148 | Ba 50 | 0.0200 0.0000 0.0000 | 1.53 | 6.874 | 10 |
| 149 | Ba 50 | 0.0041 0.0196 −0.0000 | 0.75 | 5.200 | 10 |
| 150 | Ba 50 | 0.0097 0.0058 0.0165 | 1.60 | 7.425 | 11 |
| 151 | Ba 51 | 0.0200 0.0000 0.0000 | 0.94 | 5.727 | 11 |
| 152 | Ba 51 | 0.0041 0.0196 −0.0000 | 1.63 | 7.684 | 10 |
| 153 | Ba 51 | 0.0097 0.0058 0.0165 | 1.68 | 6.489 | 11 |
| 154 | Ba 52 | 0.0200 0.0000 0.0000 | 1.32 | 5.190 | 10 |
| 155 | Ba 52 | 0.0041 0.0196 −0.0000 | 1.12 | 5.961 | 10 |
| 156 | Ba 52 | 0.0097 0.0058 0.0165 | 1.66 | 5.605 | 10 |
| 157 | Ba 53 | 0.0200 0.0000 0.0000 | 1.44 | 6.248 | 11 |
| 158 | Ba 53 | 0.0041 0.0196 −0.0000 | 1.30 | 7.346 | 10 |
| 159 | Ba 53 | 0.0097 0.0058 0.0165 | 1.22 | 6.761 | 10 |
| 160 | Ba 54 | 0.0200 0.0000 0.0000 | 1.15 | 6.549 | 11 |
| 161 | Ba 54 | 0.0041 0.0196 −0.0000 | 1.00 | 6.633 | 10 |
| 162 | Ba 54 | 0.0097 0.0058 0.0165 | 1.26 | 8.133 | 11 |
| 163 | Ba 55 | 0.0200 0.0000 0.0000 | 1.84 | 6.937 | 11 |
| 164 | Ba 55 | 0.0041 0.0196 −0.0000 | 1.10 | 6.445 | 11 |
| 165 | Ba 55 | 0.0097 0.0058 0.0165 | 1.22 | 5.383 | 11 |
| 166 | Ba 56 | 0.0200 0.0000 0.0000 | 1.60 | 6.815 | 11 |
| 167 | Ba 56 | 0.0041 0.0196 −0.0000 | 0.95 | 5.369 | 10 |
| 168 | Ba 56 | 0.0097 0.0058 0.0165 | 0.97 | 4.930 | 10 |
| 169 | Ba 57 | 0.0200 0.0000 0.0000 | 1.70 | 5.699 | 11 |
| 170 | Ba 57 | 0.0041 0.0196 −0.0000 | 1.47 | 6.205 | 10 |
| 171 | Ba 57 | 0.0097 0.0058 0.0165 | 1.32 | 4.799 | 10 |
| 172 | Ba 58 | 0.0200 0.0000 0.0000 | 1.26 | 7.506 | 10 |
| 173 | Ba 58 | 0.0041 0.0196 −0.0000 | 1.07 | 4.467 | 10 |
| 174 | Ba 58 | 0.0097 0.0058 0.0165 | 1.08 | 4.167 | 11 |
| 175 | Pb 59 | 0.0200 0.0000 0.0000 | 1.74 | 7.259 | 10 |
| 176 | Pb 59 | 0.0041 0.0196 −0.0000 | 2.16 | 9.575 | 11 |
| 177 | Pb 59 | 0.0097 0.0058 0.0165 | 2.46 | 10.950 | 10 |
| 178 | Pb 60 | 0.0200 0.0000 0.0000 | 3.60 | 19.539 | 11 |
| 179 | Pb 60 | 0.0041 0.0196 −0.0000 | 3.46 | 17.147 | 11 |
| 180 | Pb 60 | 0.0097 0.0058 0.0165 | 3.26 | 17.065 | 10 |
| 181 | O 1 | −0.0200 −0.0000 −0.0000 | 1.31 | 5.935 | 10 |
| 182 | O 1 | −0.0041 −0.0196 0.0000 | 2.50 | 16.844 | 10 |
| 183 | O 1 | −0.0097 −0.0058 −0.0165 | 3.86 | 19.793 | 10 |
| 184 | O 2 | −0.0200 −0.0000 −0.0000 | 2.05 | 8.551 | 11 |
| 185 | O 2 | −0.0041 −0.0196 0.0000 | 5.30 | 23.475 | 11 |
| 186 | O 2 | −0.0097 −0.0058 −0.0165 | 4.63 | 19.998 | 11 |
| 187 | O 3 | −0.0200 −0.0000 −0.0000 | 2.80 | 16.734 | 10 |
| 188 | O 3 | −0.0041 −0.0196 0.0000 | 1.55 | 6.093 | 11 |
| 189 | O 3 | −0.0097 −0.0058 −0.0165 | 1.68 | 9.154 | 11 |
| 190 | O 4 | −0.0200 −0.0000 −0.0000 | 3.70 | 15.185 | 11 |
| 191 | O 4 | −0.0041 −0.0196 0.0000 | 1.19 | 7.146 | 10 |
| 192 | O 4 | −0.0097 −0.0058 −0.0165 | 1.59 | 6.884 | 10 |
| 193 | O 5 | −0.0200 −0.0000 −0.0000 | 0.92 | 8.068 | 11 |
| 194 | O 5 | −0.0041 −0.0196 0.0000 | 1.43 | 7.454 | 10 |
| 195 | O 5 | −0.0097 −0.0058 −0.0165 | 1.93 | 9.505 | 10 |
| 196 | O 6 | −0.0200 −0.0000 −0.0000 | 2.38 | 9.908 | 10 |
| 197 | O 6 | −0.0041 −0.0196 0.0000 | 1.96 | 9.887 | 11 |
| 198 | O 6 | −0.0097 −0.0058 −0.0165 | 1.86 | 10.832 | 10 |
| 199 | O 7 | −0.0200 −0.0000 −0.0000 | 1.91 | 9.912 | 11 |
| 200 | O 7 | −0.0041 −0.0196 0.0000 | 3.79 | 18.730 | 10 |
| 201 | O 7 | −0.0097 −0.0058 −0.0165 | 3.24 | 17.952 | 11 |
| 202 | O 8 | −0.0200 −0.0000 −0.0000 | 1.74 | 7.034 | 10 |
| 203 | O 8 | −0.0041 −0.0196 0.0000 | 2.54 | 15.056 | 10 |
| 204 | O 8 | −0.0097 −0.0058 −0.0165 | 3.33 | 15.322 | 10 |
| 205 | O 9 | −0.0200 −0.0000 −0.0000 | 2.28 | 13.545 | 11 |
| 206 | O 9 | −0.0041 −0.0196 0.0000 | 2.65 | 14.420 | 11 |
| 207 | O 9 | −0.0097 −0.0058 −0.0165 | 2.72 | 14.004 | 12 |
| 208 | O 10 | −0.0200 −0.0000 −0.0000 | 1.39 | 5.418 | 10 |
| 209 | O 10 | −0.0041 −0.0196 0.0000 | 4.94 | 22.797 | 11 |
| 210 | O 10 | −0.0097 −0.0058 −0.0165 | 4.21 | 19.304 | 10 |
| 211 | O 11 | −0.0200 −0.0000 −0.0000 | 0.90 | 4.756 | 10 |
| 212 | O 11 | −0.0041 −0.0196 0.0000 | 1.63 | 5.958 | 12 |
| 213 | O 11 | −0.0097 −0.0058 −0.0165 | 1.22 | 5.789 | 11 |
| 214 | O 12 | −0.0200 −0.0000 −0.0000 | 1.40 | 5.524 | 11 |
| 215 | O 12 | −0.0041 −0.0196 0.0000 | 1.66 | 6.248 | 10 |
| 216 | O 12 | −0.0097 −0.0058 −0.0165 | 4.32 | 19.767 | 11 |
| 217 | O 13 | −0.0200 −0.0000 −0.0000 | 1.54 | 9.971 | 11 |
| 218 | O 13 | −0.0041 −0.0196 0.0000 | 3.77 | 17.614 | 11 |
| 219 | O 13 | −0.0097 −0.0058 −0.0165 | 3.82 | 20.058 | 11 |
| 220 | O 14 | −0.0200 −0.0000 −0.0000 | 3.76 | 17.668 | 12 |
| 221 | O 14 | −0.0041 −0.0196 0.0000 | 2.54 | 13.188 | 10 |
| 222 | O 14 | −0.0097 −0.0058 −0.0165 | 2.31 | 10.675 | 11 |
| 223 | O 15 | −0.0200 −0.0000 −0.0000 | 2.32 | 15.717 | 11 |
| 224 | O 15 | −0.0041 −0.0196 0.0000 | 0.97 | 5.918 | 11 |
| 225 | O 15 | −0.0097 −0.0058 −0.0165 | 1.39 | 6.088 | 10 |
| 226 | O 16 | −0.0200 −0.0000 −0.0000 | 2.88 | 15.542 | 10 |
| 227 | O 16 | −0.0041 −0.0196 0.0000 | 1.96 | 11.163 | 11 |
| 228 | O 16 | −0.0097 −0.0058 −0.0165 | 1.06 | 5.133 | 10 |
| 229 | O 17 | −0.0200 −0.0000 −0.0000 | 3.53 | 20.347 | 11 |
| 230 | O 17 | −0.0041 −0.0196 0.0000 | 1.52 | 6.611 | 10 |
| 231 | O 17 | −0.0097 −0.0058 −0.0165 | 2.96 | 15.183 | 11 |
| 232 | O 18 | −0.0200 −0.0000 −0.0000 | 2.16 | 8.621 | 12 |
| 233 | O 18 | −0.0041 −0.0196 0.0000 | 2.07 | 9.962 | 10 |
| 234 | O 18 | −0.0097 −0.0058 −0.0165 | 1.19 | 7.515 | 12 |
| 235 | O 19 | −0.0200 −0.0000 −0.0000 | 2.13 | 7.270 | 12 |
| 236 | O 19 | −0.0041 −0.0196 0.0000 | 3.44 | 16.073 | 10 |
| 237 | O 19 | −0.0097 −0.0058 −0.0165 | 3.88 | 17.173 | 11 |
| 238 | O 20 | −0.0200 −0.0000 −0.0000 | 2.58 | 14.201 | 11 |
| 239 | O 20 | −0.0041 −0.0196 0.0000 | 1.38 | 5.816 | 11 |
| 240 | O 20 | −0.0097 −0.0058 −0.0165 | 2.43 | 9.992 | 10 |
| 241 | O 21 | −0.0200 −0.0000 −0.0000 | 3.38 | 19.797 | 11 |
| 242 | O 21 | −0.0041 −0.0196 0.0000 | 2.33 | 12.949 | 11 |
| 243 | O 21 | −0.0097 −0.0058 −0.0165 | 1.47 | 8.950 | 11 |
| 244 | O 22 | −0.0200 −0.0000 −0.0000 | 3.43 | 17.522 | 11 |
| 245 | O 22 | −0.0041 −0.0196 0.0000 | 1.98 | 11.096 | 11 |
| 246 | O 22 | −0.0097 −0.0058 −0.0165 | 1.91 | 9.203 | 11 |
| 247 | O 23 | −0.0200 −0.0000 −0.0000 | 1.60 | 7.612 | 11 |
| 248 | O 23 | −0.0041 −0.0196 0.0000 | 1.85 | 9.341 | 10 |
| 249 | O 23 | −0.0097 −0.0058 −0.0165 | 1.94 | 9.734 | 10 |
| 250 | O 24 | −0.0200 −0.0000 −0.0000 | 0.92 | 4.574 | 12 |
| 251 | O 24 | −0.0041 −0.0196 0.0000 | 1.34 | 7.324 | 10 |
| 252 | O 24 | −0.0097 −0.0058 −0.0165 | 1.64 | 6.845 | 11 |
| 253 | O 25 | −0.0200 −0.0000 −0.0000 | 6.18 | 28.961 | 10 |
| 254 | O 25 | −0.0041 −0.0196 0.0000 | 2.94 | 15.331 | 10 |
| 255 | O 25 | −0.0097 −0.0058 −0.0165 | 4.27 | 21.729 | 11 |
| 256 | O 26 | −0.0200 −0.0000 −0.0000 | 3.69 | 14.130 | 10 |
| 257 | O 26 | −0.0041 −0.0196 0.0000 | 2.98 | 14.317 | 11 |
| 258 | O 26 | −0.0097 −0.0058 −0.0165 | 3.42 | 14.275 | 10 |
| 259 | O 27 | −0.0200 −0.0000 −0.0000 | 3.05 | 17.408 | 10 |
| 260 | O 27 | −0.0041 −0.0196 0.0000 | 2.89 | 16.363 | 10 |
| 261 | O 27 | −0.0097 −0.0058 −0.0165 | 1.33 | 8.053 | 11 |
| 262 | O 28 | −0.0200 −0.0000 −0.0000 | 2.73 | 13.449 | 10 |
| 263 | O 28 | −0.0041 −0.0196 0.0000 | 1.91 | 9.884 | 11 |
| 264 | O 28 | −0.0097 −0.0058 −0.0165 | 1.42 | 7.553 | 10 |
| 265 | O 29 | −0.0200 −0.0000 −0.0000 | 1.43 | 8.376 | 10 |
| 266 | O 29 | −0.0041 −0.0196 0.0000 | 1.59 | 6.770 | 11 |
| 267 | O 29 | −0.0097 −0.0058 −0.0165 | 2.10 | 10.879 | 11 |
| 268 | O 30 | −0.0200 −0.0000 −0.0000 | 1.40 | 6.289 | 10 |
| 269 | O 30 | −0.0041 −0.0196 0.0000 | 3.45 | 16.557 | 10 |
| 270 | O 30 | −0.0097 −0.0058 −0.0165 | 1.16 | 6.134 | 10 |
| 271 | O 31 | −0.0200 −0.0000 −0.0000 | 0.65 | 5.126 | 10 |
| 272 | O 31 | −0.0041 −0.0196 0.0000 | 4.55 | 21.951 | 10 |
| 273 | O 31 | −0.0097 −0.0058 −0.0165 | 3.98 | 18.675 | 11 |
| 274 | O 32 | −0.0200 −0.0000 −0.0000 | 1.03 | 7.114 | 10 |
| 275 | O 32 | −0.0041 −0.0196 0.0000 | 4.18 | 21.371 | 10 |
| 276 | O 32 | −0.0097 −0.0058 −0.0165 | 3.91 | 22.599 | 12 |
| 277 | O 33 | −0.0200 −0.0000 −0.0000 | 2.60 | 16.407 | 10 |
| 278 | O 33 | −0.0041 −0.0196 0.0000 | 3.87 | 21.008 | 10 |
| 279 | O 33 | −0.0097 −0.0058 −0.0165 | 3.64 | 21.878 | 10 |
| 280 | O 34 | −0.0200 −0.0000 −0.0000 | 6.84 | 34.046 | 12 |
| 281 | O 34 | −0.0041 −0.0196 0.0000 | 1.59 | 8.918 | 10 |
| 282 | O 34 | −0.0097 −0.0058 −0.0165 | 2.61 | 13.666 | 10 |
| 283 | O 35 | −0.0200 −0.0000 −0.0000 | 6.14 | 31.229 | 10 |
| 284 | O 35 | −0.0041 −0.0196 0.0000 | 2.23 | 13.569 | 10 |
| 285 | O 35 | −0.0097 −0.0058 −0.0165 | 1.45 | 7.667 | 10 |
| 286 | O 36 | −0.0200 −0.0000 −0.0000 | 2.01 | 8.332 | 12 |
| 287 | O 36 | −0.0041 −0.0196 0.0000 | 1.96 | 7.996 | 10 |
| 288 | O 36 | −0.0097 −0.0058 −0.0165 | 2.68 | 12.760 | 10 |
| 289 | Si 37 | −0.0200 −0.0000 −0.0000 | 9.05 | 46.592 | 11 |
| 290 | Si 37 | −0.0041 −0.0196 0.0000 | 9.18 | 47.320 | 10 |
| 291 | Si 37 | −0.0097 −0.0058 −0.0165 | 9.30 | 47.609 | 11 |
| 292 | Si 38 | −0.0200 −0.0000 −0.0000 | 9.08 | 46.522 | 11 |
| 293 | Si 38 | −0.0041 −0.0196 0.0000 | 7.10 | 38.476 | 11 |
| 294 | Si 38 | −0.0097 −0.0058 −0.0165 | 6.68 | 36.920 | 11 |
| 295 | Si 39 | −0.0200 −0.0000 −0.0000 | 10.75 | 52.833 | 11 |
| 296 | Si 39 | −0.0041 −0.0196 0.0000 | 7.72 | 38.783 | 11 |
| 297 | Si 39 | −0.0097 −0.0058 −0.0165 | 8.31 | 40.479 | 12 |
| 298 | Ti 40 | −0.0200 −0.0000 −0.0000 | 5.20 | 22.622 | 10 |
| 299 | Ti 40 | −0.0041 −0.0196 0.0000 | 6.29 | 29.346 | 11 |
| 300 | Ti 40 | −0.0097 −0.0058 −0.0165 | 5.87 | 30.141 | 11 |
| 301 | Ti 41 | −0.0200 −0.0000 −0.0000 | 4.58 | 24.072 | 11 |
| 302 | Ti 41 | −0.0041 −0.0196 0.0000 | 5.14 | 25.421 | 11 |
| 303 | Ti 41 | −0.0097 −0.0058 −0.0165 | 5.54 | 27.480 | 11 |
| 304 | Ge 42 | −0.0200 −0.0000 −0.0000 | 8.78 | 41.465 | 10 |
| 305 | Ge 42 | −0.0041 −0.0196 0.0000 | 6.57 | 32.567 | 10 |
| 306 | Ge 42 | −0.0097 −0.0058 −0.0165 | 6.82 | 32.134 | 11 |
| 307 | Ge 43 | −0.0200 −0.0000 −0.0000 | 5.51 | 26.721 | 10 |
| 308 | Ge 43 | −0.0041 −0.0196 0.0000 | 9.63 | 47.074 | 11 |
| 309 | Ge 43 | −0.0097 −0.0058 −0.0165 | 9.26 | 45.441 | 11 |
| 310 | Ge 44 | −0.0200 −0.0000 −0.0000 | 6.80 | 33.924 | 11 |
| 311 | Ge 44 | −0.0041 −0.0196 0.0000 | 5.45 | 28.670 | 10 |
| 312 | Ge 44 | −0.0097 −0.0058 −0.0165 | 5.61 | 27.963 | 10 |
| 313 | Zr 45 | −0.0200 −0.0000 −0.0000 | 5.64 | 23.616 | 10 |
| 314 | Zr 45 | −0.0041 −0.0196 0.0000 | 3.90 | 19.118 | 11 |
| 315 | Zr 45 | −0.0097 −0.0058 −0.0165 | 4.03 | 18.862 | 10 |
| 316 | Zr 46 | −0.0200 −0.0000 −0.0000 | 4.22 | 22.050 | 11 |
| 317 | Zr 46 | −0.0041 −0.0196 0.0000 | 5.02 | 24.233 | 11 |
| 318 | Zr 46 | −0.0097 −0.0058 −0.0165 | 4.58 | 23.214 | 11 |
| 319 | Ba 47 | −0.0200 −0.0000 −0.0000 | 1.36 | 4.178 | 10 |
| 320 | Ba 47 | −0.0041 −0.0196 0.0000 | 1.08 | 4.384 | 12 |
| 321 | Ba 47 | −0.0097 −0.0058 −0.0165 | 1.16 | 4.780 | 11 |
| 322 | Ba 48 | −0.0200 −0.0000 −0.0000 | 1.34 | 7.823 | 11 |
| 323 | Ba 48 | −0.0041 −0.0196 0.0000 | 1.37 | 6.936 | 11 |
| 324 | Ba 48 | −0.0097 −0.0058 −0.0165 | 1.28 | 6.347 | 11 |
| 325 | Ba 49 | −0.0200 −0.0000 −0.0000 | 1.59 | 7.322 | 10 |
| 326 | Ba 49 | −0.0041 −0.0196 0.0000 | 1.21 | 6.712 | 11 |
| 327 | Ba 49 | −0.0097 −0.0058 −0.0165 | 1.30 | 6.047 | 11 |
| 328 | Ba 50 | −0.0200 −0.0000 −0.0000 | 1.21 | 6.844 | 10 |
| 329 | Ba 50 | −0.0041 −0.0196 0.0000 | 1.29 | 5.062 | 11 |
| 330 | Ba 50 | −0.0097 −0.0058 −0.0165 | 1.41 | 7.615 | 11 |
| 331 | Ba 51 | −0.0200 −0.0000 −0.0000 | 1.39 | 5.911 | 10 |
| 332 | Ba 51 | −0.0041 −0.0196 0.0000 | 1.41 | 7.565 | 10 |
| 333 | Ba 51 | −0.0097 −0.0058 −0.0165 | 0.95 | 6.674 | 11 |
| 334 | Ba 52 | −0.0200 −0.0000 −0.0000 | 0.76 | 5.235 | 11 |
| 335 | Ba 52 | −0.0041 −0.0196 0.0000 | 1.26 | 5.918 | 10 |
| 336 | Ba 52 | −0.0097 −0.0058 −0.0165 | 0.60 | 5.666 | 11 |
| 337 | Ba 53 | −0.0200 −0.0000 −0.0000 | 1.06 | 6.301 | 10 |
| 338 | Ba 53 | −0.0041 −0.0196 0.0000 | 1.61 | 7.215 | 11 |
| 339 | Ba 53 | −0.0097 −0.0058 −0.0165 | 1.50 | 6.829 | 10 |
| 340 | Ba 54 | −0.0200 −0.0000 −0.0000 | 1.47 | 6.572 | 10 |
| 341 | Ba 54 | −0.0041 −0.0196 0.0000 | 1.65 | 6.661 | 11 |
| 342 | Ba 54 | −0.0097 −0.0058 −0.0165 | 1.96 | 8.030 | 10 |
| 343 | Ba 55 | −0.0200 −0.0000 −0.0000 | 0.95 | 6.952 | 11 |
| 344 | Ba 55 | −0.0041 −0.0196 0.0000 | 1.43 | 6.233 | 10 |
| 345 | Ba 55 | −0.0097 −0.0058 −0.0165 | 0.95 | 5.480 | 10 |
| 346 | Ba 56 | −0.0200 −0.0000 −0.0000 | 1.13 | 6.839 | 10 |
| 347 | Ba 56 | −0.0041 −0.0196 0.0000 | 1.20 | 5.387 | 11 |
| 348 | Ba 56 | −0.0097 −0.0058 −0.0165 | 1.00 | 4.946 | 11 |
| 349 | Ba 57 | −0.0200 −0.0000 −0.0000 | 0.60 | 5.834 | 10 |
| 350 | Ba 57 | −0.0041 −0.0196 0.0000 | 1.01 | 6.233 | 10 |
| 351 | Ba 57 | −0.0097 −0.0058 −0.0165 | 0.58 | 4.715 | 11 |
| 352 | Ba 58 | −0.0200 −0.0000 −0.0000 | 1.77 | 7.612 | 11 |
| 353 | Ba 58 | −0.0041 −0.0196 0.0000 | 0.76 | 4.642 | 12 |
| 354 | Ba 58 | −0.0097 −0.0058 −0.0165 | 0.58 | 4.137 | 11 |
| 355 | Pb 59 | −0.0200 −0.0000 −0.0000 | 1.15 | 7.177 | 11 |
| 356 | Pb 59 | −0.0041 −0.0196 0.0000 | 1.66 | 9.482 | 11 |
| 357 | Pb 59 | −0.0097 −0.0058 −0.0165 | 1.86 | 10.686 | 11 |
| 358 | Pb 60 | −0.0200 −0.0000 −0.0000 | 4.22 | 19.560 | 10 |
| 359 | Pb 60 | −0.0041 −0.0196 0.0000 | 3.39 | 17.098 | 10 |
| 360 | Pb 60 | −0.0097 −0.0058 −0.0165 | 3.56 | 17.090 | 11 |

## The run that the report quotes

```
DAV:   5    -0.967085299230E+03    0.31338E-02   -0.43691E-02  1120   0.103E+00    0.291E-01
DAV:   6    -0.967085460469E+03   -0.16124E-03   -0.34790E-03  1096   0.271E-01    0.174E-01
DAV:   7    -0.967085429761E+03    0.30708E-04   -0.70516E-04  1152   0.139E-01    0.102E-01
DAV:   8    -0.967085470275E+03   -0.40513E-04   -0.17084E-04  1088   0.578E-02    0.422E-02
DAV:   9    -0.967085474193E+03   -0.39181E-05   -0.28506E-05  1016   0.357E-02    0.203E-02
DAV:  10    -0.967085470785E+03    0.34073E-05   -0.57297E-06   560   0.196E-02    0.133E-02
DAV:  11    -0.967085471337E+03   -0.55167E-06   -0.16778E-05   760   0.180E-02
   1 F= -.96708547E+03 E0= -.96708547E+03  d E =-.544773E-16
```

```
  FREE ENERGIE OF THE ION-ELECTRON SYSTEM (eV)
  ---------------------------------------------------
  free  energy   TOTEN  =      -967.08547134 eV

  energy  without entropy=     -967.08547134  energy(sigma->0) =     -967.08547134
 POSITION                                       TOTAL-FORCE (eV/Angst)
 -----------------------------------------------------------------------------------
     14.38742      8.03519      5.30652         0.007171     -0.042010      0.005758
      6.13667      9.46857      1.89313         0.020172      0.030713      0.018092
      6.91511      8.75014      6.85279        -0.020535      0.021382     -0.000140
      3.68097      9.09830      0.31912         0.046384     -0.023029      0.000745
      4.08711      7.35023      2.58919        -0.032585      0.005481      0.016798
     11.30665     11.34884      7.67185         0.022241     -0.001175     -0.031317
      9.58726      7.29695      2.60085        -0.004530      0.000773     -0.019069
     16.30529     11.62209      7.69519         0.017466     -0.042363      0.011816
     12.33718      5.38393      3.63339        -0.023309     -0.009352      0.007971
     12.00480     10.65289      5.19746         0.015989      0.016647      0.007783
     14.18346      9.32937      8.27228        -0.003304      0.024850     -0.001213
      6.44400     10.55747      4.27314         0.017682      0.018523      0.005500
      9.31343      9.20264      8.34959        -0.023685      0.010988     -0.006299
      8.63606      2.84439      5.70249         0.013213     -0.001461      0.012140
      6.71752      6.62539      1.46944        -0.042102     -0.000929      0.037363
      9.39382      9.67993      4.05497        -0.014006     -0.012112      0.014479
     11.91771      7.89236      4.15796        -0.029512      0.018726      0.004492
     11.30169      9.50552      1.94675         0.021190     -0.008149     -0.020740
     10.96478      1.68577      0.98386         0.048752      0.008604      0.010895
      9.39305      7.54084      6.07249        -0.005341      0.003605      0.035585
      3.28012      1.88003      2.30952        -0.022954     -0.007880     -0.002834
      4.91416      5.45977      4.51955         0.000986     -0.013563      0.008463
      5.51553      3.81857      6.77934         0.019723     -0.001803     -0.013433
      7.97940      4.68689      3.24213         0.003511     -0.004293      0.022481
     11.20135      2.46056      6.53479         0.017011      0.002054     -0.007686
      2.87178      4.51662      2.68279         0.044520     -0.002315      0.007522
     13.18841      4.22740      8.37069        -0.185235      0.107531     -0.053909
     10.53167      4.42225      1.42207         0.002638     -0.000866     -0.001910
     11.04258      2.72511      3.57646        -0.013478      0.015466      0.001545
      2.86775      3.75251      0.07511         0.020339      0.000095     -0.013279
      6.02459      2.98070      4.26057        -0.018608      0.009170      0.016357
      7.60412      3.74695      0.27330        -0.112890     -0.052450     -0.063378
      7.35280      5.58379      5.85197        -0.025301     -0.007058     -0.017376
     10.66574      5.22982      7.84788        -0.584691     -0.091124      0.004706
      5.83520      1.22497      2.06551        -0.001599     -0.017259     -0.010847
     12.76652      5.87331      6.31984        -0.101803     -0.012356      0.093218
     11.90589     11.91932      6.19582        -0.018861     -0.018211     -0.001763
      6.57405     10.89515      2.68514        -0.023688     -0.030131     -0.017133
     12.23160      5.48020      7.83487         1.073916      0.020332     -0.004816
     13.71149      6.75712      4.25482         0.027057      0.010779     -0.022012
     11.70256      3.10906      2.01670        -0.019028      0.003381      0.007210
     10.53396      8.61209      3.34233         0.034002      0.004921      0.005686
      6.24763      4.41898      5.19828         0.001184      0.006520      0.009645
      8.39363      7.91797      7.42789        -0.008527      0.002032      0.004468
      5.23566      7.80204      0.84780         0.042320     -0.006608     -0.004043
      9.96852      0.07334      0.03666        -0.067037      0.050465     -0.009412
      7.20016      7.75630      4.14319         0.024020      0.004620     -0.006346
     13.67764     10.04482      3.27883        -0.013110      0.000342      0.005636
     11.95867      6.64365      1.13343         0.005627     -0.004868      0.004957
      8.66060      9.27632      0.52736         0.009381      0.005580     -0.002340
     11.78246      8.56781      6.74568         0.024394      0.002111     -0.031127
      8.52225     11.12386      6.03838        -0.016855      0.008861     -0.025231
      8.25336      4.18703      8.11644        -0.050154     -0.004580      0.014883
     15.30044      6.60556      7.45476        -0.045126     -0.010288      0.018429
     13.28885      3.29250      5.16292        -0.016106      0.023000      0.011952
     10.01516      5.14848      5.03298        -0.018896      0.006825     -0.026800
      8.28162      2.02098      3.01472        -0.023811     -0.007638     -0.014898
      5.28251      3.94046      1.76736         0.008793      0.008048      0.011410
     15.12802     10.16878      6.41732        -0.013720     -0.007072     -0.002736
      8.57949      5.49446      1.49632         0.010705     -0.011482     -0.005896
 -----------------------------------------------------------------------------------
    total drift:                               -0.014624     -0.008752     -0.017952
```

## Frequencies at the wave vectors that the supercell holds, in THz
